# Thermodynamic integration for F1-1: TbNd2Zr3

Its self-consistent runs, the preliminary ones and those for corrections included. Energies and band edges depend on the cutoff and k-points, and different programs and functionals share no zero
| Program | Functional | Cutoff (eV) | Cell | Å³/atom | k-points | Energy (eV) | Pressure (GPa) | Largest force (eV/Å) |
| --- | --- | --- | --- | --- | --- | --- | --- | --- |
| VASP | r2scan+rvv10 (4f in the core) | 600 | Nd8Tb4Zr12 | 28.760 | 25 | −648.70007 | −0.040 | 0.0295 |
| VASP | r2scan+rvv10 (4f in the core) | 600 | Nd16Tb8Zr24 | 29.832 | 10 | −1291.13162 | −1.571 | 1.7881 |
| VASP | r2scan+rvv10 (4f in the core) | 600 | Nd8Tb4Zr12 | 29.316 | 16 | −645.04628 | −1.025 | 1.8338 |
| VASP | r2scan+rvv10 (4f in the core) | 600 | Nd16Tb8Zr24 | 31.552 | 10 | −1272.07906 | −0.760 | 2.8866 |
| VASP | r2scan+rvv10 (4f in the core) | 600 | Nd8Tb4Zr12 | 30.268 | 16 | −642.62761 | −1.745 | 2.2150 |
| VASP | r2scan+rvv10 (4f in the core) | 600 | Nd16Tb8Zr24 | 28.265 | 10 | −1294.12342 | 0.740 | 1.6875 |
| VASP | r2scan+rvv10 (4f in the core) | 600 | Nd8Tb4Zr12 | 30.880 | 16 | −639.58823 | −2.532 | 1.6097 |
| VASP | r2scan+rvv10 (4f in the core) | 600 | Nd16Tb8Zr24 | 31.948 | 10 | −1271.61518 | −2.219 | 2.6755 |
| VASP | r2scan+rvv10 (4f in the core) | 600 | Nd8Tb4Zr12 | 31.159 | 16 | −643.41592 | −2.920 | 1.9521 |
| VASP | r2scan+rvv10 (4f in the core) | 600 | Nd16Tb8Zr24 | 33.028 | 10 | −1261.76849 | −1.454 | 3.6723 |
| VASP | r2scan+rvv10 (4f in the core) | 600 | Nd8Tb4Zr12 | 33.784 | 16 | −633.25928 | −3.546 | 2.7953 |
| VASP | r2scan+rvv10 (4f in the core) | 600 | Nd16Tb8Zr24 | 28.131 | 10 | −1295.05943 | 1.473 | 1.7172 |
| VASP | r2scan+rvv10 (4f in the core) | 600 | Nd8Tb4Zr12 | 33.598 | 16 | −633.29676 | −2.144 | 3.5343 |
| VASP | r2scan+rvv10 (4f in the core) | 600 | Nd16Tb8Zr24 | 28.704 | 10 | −1281.34055 | 0.455 | 2.6795 |
